# A pull to the peak of the stress for S41: Zr5Se4Xe12N24Cl12

Its self-consistent runs, the preliminary ones and those for corrections included. Energies and band edges depend on the cutoff and k-points, and different programs and functionals share no zero. A gap that is reported also takes in k-points off these meshes
| Program | Functional | Cutoff (eV) | Cell | Å³/atom | k-points | Energy (eV) | Band edges on its mesh (eV) | Pressure (GPa) | Largest force (eV/Å) |
| --- | --- | --- | --- | --- | --- | --- | --- | --- | --- |
| Our DFT code | r2scan+rvv10 | 500 | Zr5N24Xe12Se4Cl12 | 31.596 | 6 | −130077.03148 | 0.2071 2.3525 | −0.000 | 0.0001 |
| Our DFT code | r2scan+rvv10 | 500 | Zr5N24Xe12Se4Cl12 | 31.596 | 18 | −130077.03151 | 0.2247 2.3520 | −0.000 | 0.0002 |
| Our DFT code | r2scan+rvv10 | 500 | Zr5N24Xe12Se4Cl12 | 31.734 | 7 | −130077.02771 | 0.1736 2.3424 | −0.006 | 0.0005 |
| Our DFT code | r2scan+rvv10 | 500 | Zr5N24Xe12Se4Cl12 | 32.052 | 7 | −130077.02267 | 0.0992 2.2764 | −0.065 | 0.0005 |
| Our DFT code | r2scan+rvv10 | 500 | Zr5N24Xe12Se4Cl12 | 32.052 | 7 | −130077.02348 | 0.0971 2.2725 | −0.078 | 0.0005 |
| Our DFT code | r2scan+rvv10 | 500 | Zr5N24Xe12Se4Cl12 | 31.732 | 7 | −130077.02202 | 0.1690 2.3299 | 0.011 | 0.0003 |
| Our DFT code | r2scan+rvv10 | 500 | Zr5N24Xe12Se4Cl12 | 31.732 | 7 | −130077.02714 | 0.1794 2.3469 | −0.009 | 0.0006 |
| Our DFT code | r2scan+rvv10 | 500 | Zr5N24Xe12Se4Cl12 | 31.732 | 7 | −130077.02331 | 0.1675 2.3378 | 0.001 | 0.0007 |
| Our DFT code | r2scan+rvv10 | 500 | Zr5N24Xe12Se4Cl12 | 31.722 | 7 | −130077.02899 | 0.1780 2.3473 | −0.013 | 0.0004 |
| Our DFT code | r2scan+rvv10 | 500 | Zr5N24Xe12Se4Cl12 | 32.064 | 7 | −130077.00780 | 0.0899 2.2630 | −0.042 | 0.0014 |
| Our DFT code | r2scan+rvv10 | 500 | Zr5N24Xe12Se4Cl12 | 31.954 | 7 | −130077.00890 | 0.1221 2.2917 | −0.025 | 0.0004 |
| Our DFT code | r2scan+rvv10 | 500 | Zr5N24Xe12Se4Cl12 | 31.816 | 7 | −130077.01093 | 0.1553 2.3249 | −0.006 | 0.0005 |
| Our DFT code | r2scan+rvv10 | 500 | Zr5N24Xe12Se4Cl12 | 31.239 | 7 | −130077.01767 | 0.2996 2.4656 | 0.079 | 0.0004 |
| Our DFT code | r2scan+rvv10 | 500 | Zr5N24Xe12Se4Cl12 | 31.539 | 7 | −130077.01949 | 0.2270 2.3958 | 0.026 | 0.0006 |
| Our DFT code | r2scan+rvv10 | 500 | Zr5N24Xe12Se4Cl12 | 31.442 | 7 | −130077.01987 | 0.2569 2.4235 | 0.036 | 0.0007 |
| Our DFT code | r2scan+rvv10 | 500 | Zr5N24Xe12Se4Cl12 | 31.441 | 7 | −130077.02036 | 0.2543 2.4214 | 0.039 | 0.0007 |
| Our DFT code | r2scan+rvv10 | 500 | Zr5N24Xe12Se4Cl12 | 31.842 | 7 | −130077.02419 | 0.1478 2.3182 | −0.022 | 0.0005 |
| Our DFT code | r2scan+rvv10 | 500 | Zr5N24Xe12Se4Cl12 | 31.825 | 7 | −130077.02429 | 0.1499 2.3209 | −0.018 | 0.0009 |
| Our DFT code | r2scan+rvv10 | 500 | Zr5N24Xe12Se4Cl12 | 31.922 | 7 | −130077.01632 | 0.1225 2.2949 | −0.025 | 0.0006 |
| Our DFT code | r2scan+rvv10 | 500 | Zr5N24Xe12Se4Cl12 | 31.921 | 7 | −130077.01685 | 0.1284 2.2981 | −0.024 | 0.0003 |
| Our DFT code | r2scan+rvv10 | 500 | Zr5N24Xe12Se4Cl12 | 32.012 | 7 | −130077.00769 | 0.1084 2.2775 | −0.030 | 0.0004 |
| Our DFT code | r2scan+rvv10 | 500 | Zr5N24Xe12Se4Cl12 | 31.980 | 7 | −130077.00905 | 0.1139 2.2844 | −0.030 | 0.0002 |
| Our DFT code | r2scan+rvv10 | 500 | Zr5N24Xe12Se4Cl12 | 31.802 | 7 | −130077.01231 | 0.1551 2.3277 | −0.010 | 0.0007 |
| Our DFT code | r2scan+rvv10 | 500 | Zr5N24Xe12Se4Cl12 | 31.272 | 7 | −130077.01246 | 0.2903 2.4639 | 0.064 | 0.0011 |
| Our DFT code | r2scan+rvv10 | 500 | Zr5N24Xe12Se4Cl12 | 31.593 | 7 | −130077.01734 | 0.2142 2.3897 | 0.021 | 0.0005 |
| Our DFT code | r2scan+rvv10 | 500 | Zr5N24Xe12Se4Cl12 | 31.439 | 7 | −130077.02060 | 0.2588 2.4319 | 0.040 | 0.0005 |
| Our DFT code | r2scan+rvv10 | 500 | Zr5N24Xe12Se4Cl12 | 31.401 | 7 | −130077.02067 | 0.2677 2.4401 | 0.048 | 0.0005 |
| Our DFT code | r2scan+rvv10 | 500 | Zr5N24Xe12Se4Cl12 | 31.874 | 7 | −130077.02087 | 0.1388 2.3091 | −0.021 | 0.0003 |
| Our DFT code | r2scan+rvv10 | 500 | Zr5N24Xe12Se4Cl12 | 31.967 | 7 | −130077.01235 | 0.1184 2.2875 | −0.027 | 0.0007 |
| Our DFT code | r2scan+rvv10 | 500 | Zr5N24Xe12Se4Cl12 | 31.965 | 7 | −130077.01258 | 0.1174 2.2873 | −0.029 | 0.0012 |
